# A search for the first reaction for S3: TlPd2Cl5

Its self-consistent runs, the preliminary ones and those for corrections included. Energies and band edges depend on the cutoff and k-points, and different programs and functionals share no zero
| Program | Functional | Cutoff (eV) | Cell | Å³/atom | k-points | Energy (eV) | Pressure (GPa) | Largest force (eV/Å) |
| --- | --- | --- | --- | --- | --- | --- | --- | --- |
| VASP | r2scan+rvv10 (spin) | 500 | Pd2Cl4 | 23.257 | 14 | −69.23004 |  | 0.0046 |
| VASP | r2scan+rvv10 | 600 | Pd2Cl4 | 21.706 | 14 | −69.29580 | −0.017 | 0.0032 |
| VASP | r2scan+rvv10 | 600 | Pd2Cl4 | 21.706 | 64 | −69.29589 | 0.092 | 0.0048 |
| VASP | r2scan+rvv10 | 600 | Pd2Cl4 | 21.706 | 52 | −69.29586 | 0.091 | 0.0048 |
| VASP | r2scan+rvv10 (spin) | 500 | Tl1Pd1Cl3 | 23.754 | 8 | −95.52814 |  | 0.0000 |
| VASP | r2scan+rvv10 | 600 | Tl1Pd1Cl3 | 23.282 | 8 | −95.55498 | 0.111 | 0.0000 |
| VASP | r2scan+rvv10 (spin) | 500 | Tl1Pd1Cl3 | 23.282 | 10 | −95.50391 |  | 0.0000 |
| VASP | r2scan+rvv10 | 500 | Tl1Pd1Cl3 | 23.282 | 10 | −95.50262 |  | 0.0000 |
| VASP | r2scan+rvv10 | 600 | Tl1Pd1Cl3 | 23.282 | 28 | −95.51882 | 0.284 | 0.0000 |
| VASP | r2scan+rvv10 (spin) | 500 | Al4Tl4Cl16 | 29.737 | 5 | −369.41542 |  | 0.0896 |
| VASP | r2scan+rvv10 | 600 | Al4Tl4Cl16 | 28.082 | 5 | −369.55967 | 0.014 | 0.0053 |
| VASP | r2scan+rvv10 | 600 | Al4Tl4Cl16 | 28.082 | 12 | −369.55906 | 0.083 | 0.0056 |
| VASP | r2scan+rvv10 (spin) | 500 | Tl16Pd12Cl40 | 27.310 | 3 | −1389.15850 |  | 0.1793 |
| VASP | r2scan+rvv10 | 600 | Tl16Pd12Cl40 | 25.512 | 2 | −1390.01121 | 0.010 | 0.0052 |
| VASP | r2scan+rvv10 | 600 | Tl16Pd12Cl40 | 25.512 | 6 | −1390.00378 | 0.063 | 0.0075 |
